# Phonons of S12 in DFT: LiErAlPbBr9

Calculated with VASP (r²SCAN+rVV10) and phonopy.

## The displacements

| Run | Atom | Displacement (Å) | Energy above the undisplaced cell (meV) | Restoring force over displacement (eV/Å²) | Electronic steps |
| --- | --- | --- | --- | --- | --- |
| 1 | Li 1 | 0.0200 −0.0001 −0.0000 | 0.09 | 1.653 | 11 |
| 2 | Li 1 | −0.0001 0.0200 −0.0001 | 0.46 | 1.246 | 12 |
| 3 | Li 1 | −0.0061 −0.0015 0.0190 | 0.22 | 1.151 | 12 |
| 4 | Al 3 | 0.0200 −0.0001 −0.0000 | 2.11 | 10.919 | 12 |
| 5 | Al 3 | −0.0001 0.0200 −0.0001 | 3.35 | 16.208 | 11 |
| 6 | Al 3 | −0.0061 −0.0015 0.0190 | 2.33 | 11.570 | 12 |
| 7 | Br 5 | 0.0200 −0.0001 −0.0000 | 0.80 | 4.293 | 12 |
| 8 | Br 5 | −0.0001 0.0200 −0.0001 | 0.73 | 3.795 | 11 |
| 9 | Br 5 | −0.0061 −0.0015 0.0190 | 0.58 | 2.736 | 12 |
| 10 | Br 6 | 0.0200 −0.0001 −0.0000 | 0.90 | 4.097 | 12 |
| 11 | Br 6 | −0.0001 0.0200 −0.0001 | 0.65 | 3.338 | 11 |
| 12 | Br 6 | −0.0061 −0.0015 0.0190 | 0.58 | 2.814 | 11 |
| 13 | Br 7 | 0.0200 −0.0001 −0.0000 | 0.30 | 1.576 | 11 |
| 14 | Br 7 | −0.0001 0.0200 −0.0001 | 2.80 | 14.223 | 12 |
| 15 | Br 7 | −0.0061 −0.0015 0.0190 | 0.31 | 1.275 | 12 |
| 16 | Br 8 | 0.0200 −0.0001 −0.0000 | 0.44 | 2.712 | 12 |
| 17 | Br 8 | −0.0001 0.0200 −0.0001 | 0.51 | 2.451 | 12 |
| 18 | Br 8 | −0.0061 −0.0015 0.0190 | 1.44 | 7.056 | 11 |
| 19 | Br 9 | 0.0200 −0.0001 −0.0000 | 1.80 | 8.948 | 11 |
| 20 | Br 9 | −0.0001 0.0200 −0.0001 | 0.46 | 2.401 | 12 |
| 21 | Br 9 | −0.0061 −0.0015 0.0190 | 0.58 | 2.553 | 12 |
| 22 | Br 10 | 0.0200 −0.0001 −0.0000 | 0.83 | 3.850 | 11 |
| 23 | Br 10 | −0.0001 0.0200 −0.0001 | 0.53 | 2.884 | 11 |
| 24 | Br 10 | −0.0061 −0.0015 0.0190 | 0.52 | 2.472 | 11 |
| 25 | Br 11 | 0.0200 −0.0001 −0.0000 | 0.26 | 2.062 | 12 |
| 26 | Br 11 | −0.0001 0.0200 −0.0001 | 0.67 | 3.710 | 11 |
| 27 | Br 11 | −0.0061 −0.0015 0.0190 | 1.00 | 5.409 | 12 |
| 28 | Br 12 | 0.0200 −0.0001 −0.0000 | 0.77 | 3.608 | 12 |
| 29 | Br 12 | −0.0001 0.0200 −0.0001 | 0.71 | 3.468 | 12 |
| 30 | Br 12 | −0.0061 −0.0015 0.0190 | 0.99 | 5.085 | 12 |
| 31 | Br 15 | 0.0200 −0.0001 −0.0000 | 1.46 | 6.977 | 12 |
| 32 | Br 15 | −0.0001 0.0200 −0.0001 | 0.69 | 3.564 | 12 |
| 33 | Br 15 | −0.0061 −0.0015 0.0190 | 1.24 | 5.752 | 12 |
| 34 | Er 23 | 0.0200 −0.0001 −0.0000 | 1.95 | 8.923 | 11 |
| 35 | Er 23 | −0.0001 0.0200 −0.0001 | 1.76 | 9.300 | 11 |
| 36 | Er 23 | −0.0061 −0.0015 0.0190 | 1.80 | 8.783 | 12 |
| 37 | Pb 25 | 0.0200 −0.0001 −0.0000 | 0.48 | 3.306 | 11 |
| 38 | Pb 25 | −0.0001 0.0200 −0.0001 | 0.55 | 3.804 | 11 |
| 39 | Pb 25 | −0.0061 −0.0015 0.0190 | 0.61 | 3.206 | 11 |
| 40 | Li 1 | −0.0200 0.0001 0.0000 | 0.24 | 0.980 | 12 |
| 41 | Li 1 | 0.0001 −0.0200 0.0001 | 0.32 | 1.364 | 12 |
| 42 | Li 1 | 0.0061 0.0015 −0.0190 | 0.04 | 1.383 | 12 |
| 43 | Al 3 | −0.0200 0.0001 0.0000 | 2.33 | 11.258 | 11 |
| 44 | Al 3 | 0.0001 −0.0200 0.0001 | 3.35 | 17.295 | 12 |
| 45 | Al 3 | 0.0061 0.0015 −0.0190 | 2.25 | 11.363 | 12 |
| 46 | Br 5 | −0.0200 0.0001 0.0000 | 0.94 | 4.395 | 12 |
| 47 | Br 5 | 0.0001 −0.0200 0.0001 | 0.81 | 3.850 | 12 |
| 48 | Br 5 | 0.0061 0.0015 −0.0190 | 0.54 | 2.800 | 12 |
| 49 | Br 6 | −0.0200 0.0001 0.0000 | 0.72 | 4.001 | 12 |
| 50 | Br 6 | 0.0001 −0.0200 0.0001 | 0.71 | 3.415 | 12 |
| 51 | Br 6 | 0.0061 0.0015 −0.0190 | 0.56 | 2.866 | 12 |
| 52 | Br 7 | −0.0200 0.0001 0.0000 | 0.32 | 1.530 | 12 |
| 53 | Br 7 | 0.0001 −0.0200 0.0001 | 2.68 | 13.186 | 12 |
| 54 | Br 7 | 0.0061 0.0015 −0.0190 | 0.20 | 1.271 | 12 |
| 55 | Br 8 | −0.0200 0.0001 0.0000 | 0.65 | 2.750 | 11 |
| 56 | Br 8 | 0.0001 −0.0200 0.0001 | 0.47 | 2.425 | 12 |
| 57 | Br 8 | 0.0061 0.0015 −0.0190 | 1.46 | 7.477 | 12 |
| 58 | Br 9 | −0.0200 0.0001 0.0000 | 1.67 | 8.446 | 12 |
| 59 | Br 9 | 0.0001 −0.0200 0.0001 | 0.49 | 2.373 | 12 |
| 60 | Br 9 | 0.0061 0.0015 −0.0190 | 0.46 | 2.607 | 12 |
| 61 | Br 10 | −0.0200 0.0001 0.0000 | 0.69 | 3.778 | 11 |
| 62 | Br 10 | 0.0001 −0.0200 0.0001 | 0.61 | 2.844 | 11 |
| 63 | Br 10 | 0.0061 0.0015 −0.0190 | 0.47 | 2.481 | 11 |
| 64 | Br 11 | −0.0200 0.0001 0.0000 | 0.56 | 2.056 | 12 |
| 65 | Br 11 | 0.0001 −0.0200 0.0001 | 0.83 | 3.752 | 11 |
| 66 | Br 11 | 0.0061 0.0015 −0.0190 | 1.22 | 5.664 | 12 |
| 67 | Br 12 | −0.0200 0.0001 0.0000 | 0.66 | 3.540 | 12 |
| 68 | Br 12 | 0.0001 −0.0200 0.0001 | 0.69 | 3.505 | 11 |
| 69 | Br 12 | 0.0061 0.0015 −0.0190 | 1.08 | 5.239 | 12 |
| 70 | Br 15 | −0.0200 0.0001 0.0000 | 1.27 | 6.710 | 12 |
| 71 | Br 15 | 0.0001 −0.0200 0.0001 | 0.74 | 3.551 | 12 |
| 72 | Br 15 | 0.0061 0.0015 −0.0190 | 1.11 | 6.002 | 12 |
| 73 | Er 23 | −0.0200 0.0001 0.0000 | 1.61 | 8.837 | 12 |
| 74 | Er 23 | 0.0001 −0.0200 0.0001 | 1.96 | 9.282 | 11 |
| 75 | Er 23 | 0.0061 0.0015 −0.0190 | 1.69 | 8.667 | 11 |
| 76 | Pb 25 | −0.0200 0.0001 0.0000 | 0.84 | 3.296 | 12 |
| 77 | Pb 25 | 0.0001 −0.0200 0.0001 | 0.99 | 3.897 | 11 |
| 78 | Pb 25 | 0.0061 0.0015 −0.0190 | 0.67 | 3.187 | 11 |

## The run that the report quotes

```
DAV:   6    -0.475356289811E+03    0.61227E-05   -0.94616E-04  3656   0.163E-01    0.987E-02
DAV:   7    -0.475356265737E+03    0.24074E-04   -0.11391E-04  3352   0.429E-02    0.691E-02
DAV:   8    -0.475356256570E+03    0.91675E-05   -0.42060E-05  3232   0.270E-02    0.136E-02
DAV:   9    -0.475356265263E+03   -0.86934E-05   -0.11304E-05  3000   0.148E-02    0.527E-03
DAV:  10    -0.475356270364E+03   -0.51005E-05   -0.60528E-06  2464   0.963E-03    0.377E-03
DAV:  11    -0.475356269421E+03    0.94299E-06   -0.65118E-07  1464   0.802E-03    0.228E-03
DAV:  12    -0.475356269717E+03   -0.29626E-06   -0.31222E-07  1312   0.729E-03
   1 F= -.47535627E+03 E0= -.47535627E+03  d E =-.146529E-14
```

```
  FREE ENERGIE OF THE ION-ELECTRON SYSTEM (eV)
  ---------------------------------------------------
  free  energy   TOTEN  =      -475.35626972 eV

  energy  without entropy=     -475.35626972  energy(sigma->0) =     -475.35626972
 POSITION                                       TOTAL-FORCE (eV/Angst)
 -----------------------------------------------------------------------------------
     -0.31730      5.62347      9.97802         0.007779      0.005257     -0.005320
      4.77878      3.45688      0.47020        -0.008532     -0.002797      0.004964
     -0.19100      6.99700      5.28565        -0.029520      0.342603     -0.017489
      4.65257      2.06334      5.16263        -0.004738     -0.007573     -0.000104
      2.99277      5.00037      1.67488         0.001953      0.001974      0.000478
      4.95739      8.15736      0.40865        -0.001618     -0.000793     -0.002587
      0.22613      4.81672      5.25759         0.045118     -0.242911     -0.004606
     -0.17693      7.75439      7.52282         0.003006     -0.024517     -0.034748
      5.63795      7.69891      4.37385         0.033340     -0.021797      0.010299
      3.47296      0.84904     10.31821        -0.003738      0.001412     -0.004276
      0.96454      1.94349      3.09746         0.009993      0.008682      0.008599
      6.84333      5.03638      1.58224        -0.004374     -0.000039      0.006474
      4.23535      4.26362      5.19064        -0.000561      0.006982      0.002414
      4.63840      1.32596      2.92541        -0.006831      0.002724      0.001360
      3.05889      0.89373      6.39351        -0.004667      0.002150     -0.006458
      0.98852      8.23131      0.13001         0.001882      0.000226      0.003017
      3.49694      7.13686      7.35076        -0.008446     -0.006093     -0.006959
     -2.38185      4.04397      8.86599         0.003893     -0.001290     -0.005524
     -1.17647      1.38143      6.07437         0.002021      0.001756      0.002971
      1.46871      4.07998      8.77335        -0.003325     -0.004338     -0.001659
      1.40259      8.18662      4.05471        -0.047477     -0.045540      0.038961
     -0.49591      0.92299     10.03958         0.002901     -0.000509      0.002186
      1.05001      3.34746      0.79672        -0.001895     -0.001353     -0.003788
      3.41147      5.73288      9.65151         0.004574      0.006720      0.001875
      5.23737     -0.48751      8.09151         0.013474      0.005079      0.004234
     -0.77589      9.56785      2.35672        -0.004213     -0.026016      0.005686
 -----------------------------------------------------------------------------------
    total drift:                               -0.000020      0.000184      0.000042
```

Further known sources of error: the form of the fit or interpolation; the PAW files or their frozen cores; the phonons' missing dipole–dipole term.
